# A pull to the peak of the stress for F1-1: Ca5Mg4H14S2

Its self-consistent runs, the preliminary ones and those for corrections included. Energies and band edges depend on the cutoff and k-points, and different programs and functionals share no zero. A gap that is reported also takes in k-points off these meshes
| Program | Functional | Cutoff (eV) | Cell | Å³/atom | k-points | Energy (eV) | Band edges on its mesh (eV) | Pressure (GPa) | Largest force (eV/Å) |
| --- | --- | --- | --- | --- | --- | --- | --- | --- | --- |
| Our DFT code | r2scan+rvv10 | 500 | Ca10Mg8H28S4 | 12.221 | 10 | −37721.19204 | 4.6508 7.8475 | −0.002 | 0.0028 |
| Our DFT code | r2scan+rvv10 | 500 | Ca10Mg8H28S4 | 12.221 | 36 | −37721.19204 | 4.7364 7.8340 | −0.002 | 0.0028 |
| Our DFT code | r2scan+rvv10 | 500 | Ca10Mg8H28S4 | 12.274 | 14 | −37721.17718 | 4.6335 7.8022 | −0.187 | 0.0018 |
| Our DFT code | r2scan+rvv10 | 500 | Ca10Mg8H28S4 | 12.397 | 14 | −37721.15936 | 4.5401 7.7149 | −0.715 | 0.0008 |
| Our DFT code | r2scan+rvv10 | 500 | Ca10Mg8H28S4 | 12.397 | 14 | −37721.16279 | 4.5383 7.7200 | −0.667 | 0.0013 |
| Our DFT code | r2scan+rvv10 | 500 | Ca10Mg8H28S4 | 12.274 | 14 | −37721.16331 | 4.6188 7.7998 | −0.102 | 0.0018 |
| Our DFT code | r2scan+rvv10 | 500 | Ca10Mg8H28S4 | 12.274 | 14 | −37721.16293 | 4.6203 7.7985 | −0.202 | 0.0014 |
| Our DFT code | r2scan+rvv10 | 500 | Ca10Mg8H28S4 | 12.274 | 14 | −37721.16416 | 4.6189 7.7960 | −0.160 | 0.0021 |
| Our DFT code | r2scan+rvv10 | 500 | Ca10Mg8H28S4 | 12.291 | 14 | −37721.17753 | 4.6214 7.7911 | −0.252 | 0.0004 |
| Our DFT code | r2scan+rvv10 | 500 | Ca10Mg8H28S4 | 12.495 | 14 | −37720.98085 | 4.4211 7.6237 | −0.842 | 0.0006 |
| Our DFT code | r2scan+rvv10 | 500 | Ca10Mg8H28S4 | 12.508 | 14 | −37720.98125 | 4.4081 7.6145 | −0.892 | 0.0015 |
| Our DFT code | r2scan+rvv10 | 500 | Ca10Mg8H28S4 | 12.786 | 14 | −37720.43474 | 4.1226 7.3853 | −1.513 | 0.0019 |
| Our DFT code | r2scan+rvv10 | 500 | Ca10Mg8H28S4 | 12.786 | 14 | −37720.43757 | 4.1155 7.3817 | −1.521 | 0.0017 |
| Our DFT code | r2scan+rvv10 | 500 | Ca10Mg8H28S4 | 13.050 | 14 | −37719.71888 | 3.9467 7.1432 | −1.704 | 0.0051 |
| Our DFT code | r2scan+rvv10 | 500 | Ca10Mg8H28S4 | 13.041 | 14 | −37719.72598 | 3.9603 7.1576 | −1.668 | 0.0025 |
| Our DFT code | r2scan+rvv10 | 500 | Ca10Mg8H28S4 | 13.041 | 14 | −37719.72622 | 3.9636 7.1584 | −1.672 | 0.0067 |
| Our DFT code | r2scan+rvv10 | 500 | Ca10Mg8H28S4 | 13.280 | 14 | −37718.95445 | 3.8101 7.0295 | −1.662 | 0.0049 |
| Our DFT code | r2scan+rvv10 | 500 | Ca10Mg8H28S4 | 13.325 | 14 | −37718.95934 | 3.7906 7.0003 | −1.823 | 0.0101 |
| Our DFT code | r2scan+rvv10 | 500 | Ca10Mg8H28S4 | 13.598 | 14 | −37718.14392 | 3.6751 6.7771 | −1.669 | 0.0050 |
| Our DFT code | r2scan+rvv10 | 500 | Ca10Mg8H28S4 | 13.659 | 14 | −37718.15261 | 3.6184 6.7220 | −1.675 | 0.0072 |
| Our DFT code | r2scan+rvv10 | 500 | Ca10Mg8H28S4 | 13.705 | 14 | −37718.15539 | 3.5607 6.6775 | −1.650 | 0.0060 |
| Our DFT code | r2scan+rvv10 | 500 | Ca10Mg8H28S4 | 13.713 | 14 | −37718.15581 | 3.5501 6.6717 | −1.666 | 0.0094 |
| Our DFT code | r2scan+rvv10 | 500 | Ca10Mg8H28S4 | 13.703 | 14 | −37718.15602 | 3.5596 6.6780 | −1.635 | 0.0076 |
| Our DFT code | r2scan+rvv10 | 500 | Ca10Mg8H28S4 | 13.185 | 14 | −37719.35073 | 3.8663 7.0780 | −1.784 | 0.0029 |
| Our DFT code | r2scan+rvv10 | 500 | Ca10Mg8H28S4 | 13.515 | 14 | −37718.55428 | 3.6755 6.8588 | −1.922 | 0.0032 |
| Our DFT code | r2scan+rvv10 | 500 | Ca10Mg8H28S4 | 13.506 | 14 | −37718.55545 | 3.6886 6.8662 | −1.892 | 0.0112 |
| Our DFT code | r2scan+rvv10 | 500 | Ca10Mg8H28S4 | 13.416 | 14 | −37718.75904 | 3.7397 6.9376 | −1.881 | 0.0084 |
| Our DFT code | r2scan+rvv10 | 500 | Ca10Mg8H28S4 | 13.605 | 14 | −37718.35002 | 3.6322 6.7878 | −1.896 | 0.0051 |
| Our DFT code | r2scan+rvv10 | 500 | Ca10Mg8H28S4 | 13.605 | 14 | −37718.35049 | 3.6351 6.7887 | −1.902 | 0.0078 |
